# Excerpts of the DFT runs: Sc5Sb2H21

Calculated with VASP (r²SCAN+rVV10).

The nominal charges in Sc5Sb2H21 are Sc +3, Sb +3 and H -1.

VASP, the last line of OSZICAR for every state that had DFT:
polymorph S1, state S1, 56 atoms: 1 F= -.40119415E+03 E0= -.40119415E+03  d E =-.236601E-11
    E0 / atoms = -401.19415 / 56 = -7.16418 eV
polymorph S3, state S3, 56 atoms: 1 F= -.40109386E+03 E0= -.40109386E+03  d E =-.414475E-12
    E0 / atoms = -401.09386 / 56 = -7.16239 eV
polymorph S6, state S6, 56 atoms: 1 F= -.40105553E+03 E0= -.40103952E+03  d E =-.320187E-01
    E0 / atoms = -401.03952 / 56 = -7.16142 eV
polymorph S2, state S2, 56 atoms: 1 F= -.40099496E+03 E0= -.40097674E+03  d E =-.364511E-01
    E0 / atoms = -400.97674 / 56 = -7.16030 eV
polymorph S11, state S11, 56 atoms: 1 F= -.40096635E+03 E0= -.40094795E+03  d E =-.367842E-01
    E0 / atoms = -400.94795 / 56 = -7.15978 eV
polymorph S4, state S4, 56 atoms: 1 F= -.40095438E+03 E0= -.40093390E+03  d E =-.409485E-01
    E0 / atoms = -400.93390 / 56 = -7.15953 eV
polymorph S8, state S8, 56 atoms: 1 F= -.40091911E+03 E0= -.40090957E+03  d E =-.190762E-01
    E0 / atoms = -400.90957 / 56 = -7.15910 eV
polymorph S5, state S5, 56 atoms: 1 F= -.40083386E+03 E0= -.40081904E+03  d E =-.296416E-01
    E0 / atoms = -400.81904 / 56 = -7.15748 eV
polymorph S7, state S7, 56 atoms: 1 F= -.40082172E+03 E0= -.40080596E+03  d E =-.315348E-01
    E0 / atoms = -400.80596 / 56 = -7.15725 eV
polymorph S19, state S19, 56 atoms: 1 F= -.40068877E+03 E0= -.40066445E+03  d E =-.486492E-01
    E0 / atoms = -400.66445 / 56 = -7.15472 eV
polymorph S82, state S82, 56 atoms: 1 F= -.40048332E+03 E0= -.40048332E+03  d E =-.394237E-17
    E0 / atoms = -400.48332 / 56 = -7.15149 eV
polymorph S151, state S151, 56 atoms: 1 F= -.40011506E+03 E0= -.40009895E+03  d E =-.322341E-01
    E0 / atoms = -400.09895 / 56 = -7.14462 eV
polymorph S183, state S183, 56 atoms: 1 F= -.39999062E+03 E0= -.39999062E+03  d E =-.476363E-12
    E0 / atoms = -399.99062 / 56 = -7.14269 eV
polymorph S377, state S377, 56 atoms: 1 F= -.39962197E+03 E0= -.39960802E+03  d E =-.279019E-01
    E0 / atoms = -399.60802 / 56 = -7.13586 eV
The same for the competing phases that are in no reaction up to 1200 K:
Sc2Sb, 6 atoms: 1 F= -.11037950E+03 E0= -.11036741E+03  d E =-.241812E-01
    E0 / atoms = -110.36741 / 6 = -18.39457 eV
Sc, 2 atoms: 1 F= -.27084232E+02 E0= -.27075039E+02  d E =-.183865E-01
    E0 / atoms = -27.07504 / 2 = -13.53752 eV

VASP's OSZICAR for state S11:
       N       E                     dE             d eps       ncg     rms          rms(c)
DAV:   1    -0.401859059622E+03   -0.40186E+03   -0.86732E+00 21104   0.397E+01    0.295E+00
DAV:   2    -0.401126951478E+03    0.73211E+00   -0.37105E+00 19840   0.229E+01    0.221E+00
DAV:   3    -0.400985100612E+03    0.14185E+00   -0.12527E+00 21384   0.149E+01    0.825E-01
DAV:   4    -0.400971086966E+03    0.14014E-01   -0.47853E-01 21328   0.586E+00    0.626E-01
DAV:   5    -0.400965740278E+03    0.53467E-02   -0.77429E-02 21408   0.323E+00    0.305E-01
DAV:   6    -0.400966674218E+03   -0.93394E-03   -0.14360E-02 21504   0.235E+00    0.155E-01
DAV:   7    -0.400966374627E+03    0.29959E-03   -0.53310E-03 21504   0.905E-01    0.601E-02
DAV:   8    -0.400966356654E+03    0.17974E-04   -0.17785E-03 18944   0.621E-01    0.473E-02
DAV:   9    -0.400966351617E+03    0.50365E-05   -0.40637E-04 19080   0.171E-01    0.240E-02
DAV:  10    -0.400966333245E+03    0.18372E-04   -0.10756E-04 14872   0.135E-01    0.967E-03
DAV:  11    -0.400966346782E+03   -0.13537E-04   -0.67780E-05 13144   0.800E-02
   1 F= -.40096635E+03 E0= -.40094795E+03  d E =-.367842E-01

VASP's OUTCAR for state S11, positions and forces, with the atoms in the order H H H H H H H H H H H H H H H H H H H H H H H H H H H H H H H H H H H H H H H H H H Sc Sc Sc Sc Sc Sc Sc Sc Sc Sc Sb Sb Sb Sb:
 POSITION                                       TOTAL-FORCE (eV/Angst)
 -----------------------------------------------------------------------------------
      1.79033      2.62616     10.88175        -0.021948     -0.009375      0.001487
      4.42585     -0.65580     10.17955         0.000960      0.000053      0.005141
      4.42790      2.59951     10.17361        -0.001247     -0.000492      0.003168
      5.17299      0.70917     12.43562         0.007909      0.010350      0.013592
      3.38032     -0.66765      8.11051        -0.001639     -0.000305      0.000161
     -0.00387      4.30707     13.00340         0.035760     -0.012893      0.015766
      5.77636      5.88525      3.76322         0.000844     -0.001163      0.003540
      3.70505      2.60861      4.14228        -0.000000     -0.001011     -0.001780
     -0.49066      1.09395     13.02721        -0.001377     -0.008809     -0.009966
      2.17834      2.64251      1.23757        -0.013759     -0.025790     -0.000150
      4.46635      0.97086      7.13500         0.004483     -0.001180      0.008970
      5.40688      2.61082      8.11814        -0.000228     -0.000638      0.001791
      2.91714     -0.99438     14.52411        -0.002330      0.009978     -0.011896
      0.61864      4.15736     13.38483        -0.033237      0.013774     -0.021519
      2.41948      4.24331      9.32024         0.003077      0.000460      0.004692
      4.65381      0.97127      5.21439        -0.003162     -0.002333      0.002568
      2.78050      4.24784      3.09625        -0.000808      0.000671      0.001455
      3.70436      5.88551      4.14222        -0.004320     -0.001085      0.002363
      2.49559      2.30043     13.82854        -0.004073      0.000694     -0.007111
      2.78209      0.97188      3.08449         0.000038     -0.000083      0.000445
      1.03231      2.54567     10.88479         0.023570      0.009342     -0.000749
      1.83247     -0.67426     10.88238         0.035480      0.001456     -0.000351
      0.43965      4.24773      9.31051        -0.000988      0.000441      0.001803
      0.44259      0.96980      9.30488        -0.000896     -0.001699      0.003065
      3.34585      4.27415     12.43974         0.001544      0.000799     -0.000359
      4.46077      4.24759      7.14588         0.004495     -0.000006      0.009638
      0.35773      2.56449     16.10857        -0.001268      0.000856     -0.000816
      0.74234      4.24675      2.61255        -0.001176      0.000065     -0.002315
      0.40407     -0.64520     16.07801         0.001114      0.000699     -0.001486
      3.63141      3.74132     12.00298         0.000566      0.000199      0.001547
      2.17755      5.90381      1.23473        -0.018081     -0.029658      0.001439
      3.37889      2.61012      8.11019         0.001410     -0.000469      0.003447
      2.42333      0.97165      9.30512         0.002081     -0.000932      0.003273
      2.57122      2.04274     14.52339        -0.001180     -0.001254      0.004416
     -0.34129      2.58767     15.84835        -0.002341      0.000724     -0.002873
      5.40844     -0.66739      8.11796         0.001693     -0.000604      0.000589
      4.65383      4.24841      5.22043        -0.003370     -0.001594      0.002735
      5.77707      2.60776      3.76411        -0.000808     -0.000744      0.000780
      0.74310      0.97184      2.60746        -0.001241     -0.000298     -0.001687
      2.86867     -0.47995     13.98659        -0.003032     -0.010226      0.008138
     -0.29022     -0.68663     15.80781        -0.003908      0.000299     -0.002512
      1.07285     -0.64119     10.89906        -0.033658     -0.002078     -0.001557
      4.74138      0.97048      3.30477        -0.003774      0.007739     -0.005048
      1.77367      5.88485      3.39177         0.007516      0.007487      0.002044
      4.41321      0.97134      9.00052        -0.000019     -0.000211     -0.009485
      4.17511      5.88423      6.19658         0.001942      0.003125     -0.011996
      1.41473      2.60814      8.62890         0.001877     -0.002123     -0.003395
      4.74068      4.24629      3.31222        -0.001775      0.006011     -0.002948
      1.77511      2.60909      3.39090         0.004663      0.006951      0.001208
      4.41052      4.24840      9.01620         0.001389     -0.006658     -0.009224
      4.17969      2.61002      6.19475         0.001428      0.001305     -0.005263
      1.41786     -0.66708      8.62776        -0.000301     -0.001490     -0.001466
      3.89536      5.86782      0.83148         0.018870      0.022404     -0.010238
      1.55888      0.97323      6.02598        -0.002393     -0.021744      0.012530
      3.89723      2.61449      0.83564         0.010459      0.021993     -0.008674
      1.55744      4.24328      6.02832        -0.004831      0.019067      0.013076
 -----------------------------------------------------------------------------------
    total drift:                                0.006254     -0.005946      0.022590
